# Ordering by a cluster expansion and Monte Carlo: Ca3Sc2P4O16

DFT here is VASP in r²SCAN+rVV10.

## The cells

The lattice of Ca3Sc2P4O16 (F1), in its primitive cell (Å, degrees and fractional coordinates), with the shared sites' fillings Ca 0.6, Sc 0.4
P1; a 4.905, b 8.684, c 14.974, α 86.5, β 89.8, γ 87.5
Ca/Sc 0.437 0.754 0.514
Ca/Sc 0.968 0.972 0.384
Ca/Sc 0.463 0.382 0.349
Ca/Sc 0.527 0.534 0.148
Ca/Sc 0.999 0.919 0.135
P 0.979 0.562 0.484
P 0.493 0.093 0.513
P 0.536 0.781 0.278
P 0.030 0.270 0.221
O 0.594 0.176 0.430
O 0.087 0.462 0.413
O 0.401 0.837 0.362
O 0.207 0.411 0.212
O 0.391 0.239 0.965
O 0.875 0.698 0.086
O 0.114 0.175 0.306
O 0.604 0.608 0.287
O 0.653 0.046 0.061
O 0.713 0.970 0.539
O 0.794 0.874 0.263
O 0.077 0.170 0.141
O 0.362 0.802 0.194
O 0.732 0.325 0.225
O 0.688 0.522 0.510
O 0.799 0.450 0.033
Ca/Sc 0.955 0.227 1.000
Ca/Sc 0.513 0.493 0.875
Ca/Sc 0.007 0.886 0.863
Ca/Sc 0.010 0.031 0.646
Ca/Sc 0.507 0.414 0.637
P 0.474 0.065 0.979
P 0.960 0.596 0.012
P 0.042 0.272 0.777
P 0.526 0.767 0.731
O 0.868 0.661 0.922
O 0.641 0.012 0.902
O 0.872 0.325 0.857
O 0.335 0.834 0.658
O 0.960 0.733 0.455
O 0.883 0.281 0.689
O 0.628 0.608 0.712
O 0.129 0.099 0.790
O 0.171 0.552 0.565
O 0.263 0.561 0.011
O 0.291 0.371 0.769
O 0.430 0.189 0.590
O 0.770 0.870 0.738
O 0.372 0.748 0.820
O 0.199 0.985 0.991
O 0.234 0.007 0.500

The last line of VASP's OSZICAR on the fine mesh, in eV for the primitive cell
F1-1, 50 atoms: 1 F= -.53860702E+03 E0= -.53860702E+03  d E =-.101849E-38
O2, 50 atoms: 1 F= -.53828890E+03 E0= -.53828890E+03  d E =-.226519E-16
O3, 50 atoms: 1 F= -.53807880E+03 E0= -.53807880E+03  d E =-.362050E-51
O4, 50 atoms: 1 F= -.53800007E+03 E0= -.53800007E+03  d E =-.535372E-13
O5, 50 atoms: 1 F= -.53798471E+03 E0= -.53798471E+03  d E =-.359276E-27
O6, 50 atoms: 1 F= -.53787898E+03 E0= -.53787898E+03  d E =-.161738E-45
O7, 50 atoms: 1 F= -.53781373E+03 E0= -.53781373E+03  d E =-.143208E-37
O8, 50 atoms: 1 F= -.53781091E+03 E0= -.53781091E+03  d E =-.103284E-21
O9, 50 atoms: 1 F= -.53770371E+03 E0= -.53770371E+03  d E =-.234497E-28
O10, 50 atoms: 1 F= -.53760096E+03 E0= -.53760096E+03  d E =-.600611E-28
O11, 50 atoms: 1 F= -.53749917E+03 E0= -.53749917E+03  d E =-.352904E-15
O12, 50 atoms: 1 F= -.53746965E+03 E0= -.53746965E+03  d E =-.854489E-13
O13, 50 atoms: 1 F= -.53737256E+03 E0= -.53737256E+03  d E =-.387705E-11
F1-SQS, 50 atoms: 1 F= -.53717412E+03 E0= -.53717412E+03  d E =-.310769E-36
O15, 50 atoms: 1 F= -.53702552E+03 E0= -.53702552E+03  d E =-.165307E-22

Orderings in DFT, in meV per atom from the lowest. Those without an earlier name are named O with their rank
| Ordering | Atoms | Space group | Volume (Å³/atom) | Gap in r²SCAN+rVV10 (eV) | DFT | Predicted with it left out |
| --- | --- | --- | --- | --- | --- | --- |
| F1-1 | 50 | P1 | 12.62 | 5.023 | 0.00 | 0.88 |
| O2 | 50 | P1 | 12.68 | 4.447 | 6.36 | 7.07 |
| O3 | 50 | P1 | 12.64 | 4.501 | 10.56 | 11.21 |
| O4 | 50 | P1 | 12.61 | 4.318 | 12.14 | 10.22 |
| O5 | 50 | P1 | 12.56 | 4.567 | 12.45 | 12.80 |
| O6 | 50 | P1 | 12.68 | 4.233 | 14.56 | 15.88 |
| O7 | 50 | P1 | 12.66 | 4.016 | 15.87 | 18.46 |
| O8 | 50 | P1 | 12.76 | 4.675 | 15.92 | 15.85 |
| O9 | 50 | P1 | 12.62 | 4.004 | 18.07 | 16.24 |
| O10 | 50 | P1 | 12.64 | 4.517 | 20.12 | 17.72 |
| O11 | 50 | P1 | 12.54 | 4.383 | 22.16 | 23.02 |
| O12 | 50 | P1 | 12.63 | 4.288 | 22.75 | 21.44 |
| O13 | 50 | P1 | 12.61 | 4.525 | 24.69 | 23.96 |
| F1-SQS | 50 | P1 | 12.63 | 3.760 | 28.66 | 29.49 |
| O15 | 50 | P1 | 12.55 | 3.822 | 31.63 | 32.23 |

## The lowest new orderings as DFT relaxed them

O2: a 4.933, b 8.567, c 15.069, α 85.8, β 88.8, γ 86.6
Ca 0.470 0.758 0.510
Ca 0.962 0.968 0.386
Sc 0.387 0.374 0.334
Ca 0.508 0.547 0.140
Ca 1.000 0.913 0.139
P 0.011 0.549 0.501
P 0.487 0.117 0.507
P 0.539 0.769 0.284
P 0.996 0.281 0.217
O 0.574 0.213 0.422
O 0.126 0.451 0.427
O 0.406 0.850 0.362
O 0.145 0.435 0.213
O 0.368 0.242 0.954
O 0.862 0.700 0.079
O 0.118 0.186 0.299
O 0.557 0.588 0.303
O 0.663 0.064 0.051
O 0.711 0.987 0.524
O 0.824 0.833 0.270
O 0.062 0.192 0.133
O 0.390 0.798 0.195
O 0.688 0.313 0.226
O 0.729 0.498 0.533
O 0.810 0.444 0.021
Sc 0.965 0.224 0.999
Ca 0.509 0.493 0.876
Sc 0.998 0.886 0.855
Ca 0.009 0.033 0.635
Sc 0.521 0.412 0.645
P 0.476 0.067 0.970
P 0.963 0.599 0.005
P 0.045 0.263 0.780
P 0.526 0.767 0.732
O 0.873 0.672 0.913
O 0.652 0.010 0.894
O 0.889 0.312 0.864
O 0.361 0.839 0.654
O 0.975 0.724 0.471
O 0.866 0.281 0.697
O 0.624 0.596 0.721
O 0.135 0.087 0.790
O 0.210 0.537 0.580
O 0.269 0.564 0.006
O 0.293 0.361 0.765
O 0.443 0.209 0.590
O 0.782 0.861 0.741
O 0.354 0.762 0.819
O 0.206 0.982 0.985
O 0.224 0.036 0.496
Energy 6.36 meV per atom.

O3: a 4.918, b 8.627, c 14.961, α 85.8, β 89.3, γ 87.2
Ca 0.470 0.763 0.511
Ca 0.960 0.971 0.384
Sc 0.397 0.378 0.335
Sc 0.512 0.542 0.143
Ca 0.010 0.917 0.133
P 0.010 0.556 0.498
P 0.489 0.117 0.505
P 0.534 0.763 0.278
P 0.007 0.285 0.215
O 0.575 0.212 0.419
O 0.138 0.470 0.421
O 0.381 0.833 0.356
O 0.179 0.434 0.208
O 0.398 0.230 0.958
O 0.833 0.692 0.094
O 0.105 0.205 0.305
O 0.593 0.584 0.296
O 0.624 0.031 0.065
O 0.719 0.993 0.525
O 0.797 0.850 0.264
O 0.069 0.183 0.139
O 0.374 0.765 0.189
O 0.701 0.335 0.218
O 0.732 0.495 0.526
O 0.772 0.453 0.030
Ca 0.935 0.218 0.992
Ca 0.494 0.487 0.880
Sc 0.008 0.889 0.859
Ca 0.019 0.032 0.637
Sc 0.529 0.414 0.642
P 0.473 0.054 0.977
P 0.946 0.599 0.018
P 0.047 0.271 0.775
P 0.531 0.767 0.733
O 0.889 0.676 0.924
O 0.669 0.004 0.903
O 0.891 0.340 0.852
O 0.365 0.842 0.655
O 0.960 0.730 0.471
O 0.881 0.284 0.687
O 0.627 0.599 0.716
O 0.122 0.095 0.791
O 0.213 0.544 0.576
O 0.254 0.560 0.027
O 0.310 0.359 0.760
O 0.431 0.213 0.586
O 0.788 0.860 0.744
O 0.360 0.757 0.820
O 0.201 0.967 0.979
O 0.234 0.028 0.493
Energy 10.56 meV per atom.

## Every temperature

Canonical Monte Carlo (mchammer), cooling 16 boxes of 12×6×4 cells with 2880 shared sites, for about 42 kept sweeps at each temperature. Energies are from the lowest ordering in DFT, and ± is the standard error over the boxes. Vibrations are left out. The random limit has 36.64 meV per atom (its height over that ordering's fitted energy varies by ± 1.00 over refits), and an entropy of 0.1346 k per atom, from which the rest is integrated. Its error grows on cooling, and can take it below zero
| T (K) | Energy (meV/atom) | Heat capacity (k per shared site) | Entropy (k/atom) | Free energy (meV/atom) |
| --- | --- | --- | --- | --- |
| 40000 | 34.49 ± 0.04 | 0.003 ± 0.000 | 0.1343 | −428.40 |
| 16000 | 31.32 ± 0.03 | 0.020 ± 0.002 | 0.1327 | −151.62 |
| 9000 | 27.37 ± 0.05 | 0.049 ± 0.005 | 0.1287 | −72.45 |
| 6000 | 23.27 ± 0.04 | 0.100 ± 0.007 | 0.1221 | −39.86 |
| 4000 | 17.82 ± 0.04 | 0.221 ± 0.023 | 0.1089 | −19.72 |
| 3000 | 13.61 ± 0.04 | 0.260 ± 0.017 | 0.0947 | −10.86 |
| 2400 | 10.42 ± 0.03 | 0.307 ± 0.020 | 0.0808 | −6.29 |
| 2000 | 8.06 ± 0.03 | 0.380 ± 0.022 | 0.0683 | −3.70 |
| 1904 | 7.43 ± 0.02 | 0.317 ± 0.014 | 0.0645 | −3.15 |
| 1828 | 6.98 ± 0.02 | 0.364 ± 0.017 | 0.0616 | −2.74 |
| 1752 | 6.45 ± 0.02 | 0.352 ± 0.011 | 0.0582 | −2.34 |
| 1700 | 6.16 ± 0.02 | 0.330 ± 0.020 | 0.0563 | −2.09 |
| 1599 | 5.49 ± 0.01 | 0.393 ± 0.019 | 0.0515 | −1.62 |
| 1523 | 4.97 ± 0.02 | 0.322 ± 0.016 | 0.0477 | −1.29 |
| 1450 | 4.51 ± 0.02 | 0.370 ± 0.024 | 0.0441 | −1.00 |
| 1371 | 3.99 ± 0.02 | 0.322 ± 0.012 | 0.0399 | −0.72 |
| 1295 | 3.49 ± 0.02 | 0.358 ± 0.024 | 0.0355 | −0.47 |
| 1200 | 2.90 ± 0.02 | 0.269 ± 0.017 | 0.0300 | −0.20 |
| 1050 | 2.08 ± 0.04 | 0.202 ± 0.023 | 0.0215 | 0.14 |
| 900 | 1.51 ± 0.02 | 0.152 ± 0.026 | 0.0147 | 0.37 |
| 780 | 1.13 ± 0.02 | 0.094 ± 0.016 | 0.0094 | 0.50 |
| 680 | 0.89 ± 0.02 | 0.048 ± 0.013 | 0.0056 | 0.57 |
| 600 | 0.78 ± 0.01 | 0.019 ± 0.005 | 0.0036 | 0.60 |
| 520 | 0.71 ± 0.01 | 0.016 ± 0.006 | 0.0021 | 0.62 |
| 450 | 0.65 ± 0.01 | 0.010 ± 0.002 | 0.0007 | 0.63 |
| 390 | 0.63 ± 0.01 | 0.005 ± 0.002 | −0.0001 | 0.63 |
| 340 | 0.61 ± 0.01 | 0.006 ± 0.002 | −0.0005 | 0.63 |
| 300 | 0.60 ± 0.01 | 0.003 ± 0.001 | −0.0009 | 0.63 |
| 260 | 0.60 ± 0.01 | 0.003 ± 0.001 | −0.0012 | 0.62 |
| 225 | 0.59 ± 0.01 | 0.003 ± 0.002 | −0.0016 | 0.62 |
| 195 | 0.58 ± 0.00 | 0.003 ± 0.002 | −0.0019 | 0.61 |
| 170 | 0.58 ± 0.00 | 0.002 ± 0.002 | −0.0020 | 0.61 |
| 145 | 0.57 ± 0.00 | 0.009 ± 0.009 | −0.0024 | 0.60 |
| 125 | 0.57 ± 0.00 | 0.005 ± 0.004 | −0.0026 | 0.60 |
| 105 | 0.57 ± 0.00 | 0.002 ± 0.002 | −0.0027 | 0.60 |
| 90 | 0.57 ± 0.00 | 0.007 ± 0.006 | −0.0031 | 0.59 |
| 75 | 0.57 ± 0.00 | 0.009 ± 0.009 | −0.0035 | 0.59 |
| 62 | 0.56 ± 0.00 | 0.015 ± 0.012 | −0.0038 | 0.58 |
| 50 | 0.56 ± 0.00 | 0.000 ± 0.000 | −0.0045 | 0.58 |
| 40 | 0.56 ± 0.00 | 0.062 ± 0.042 | −0.0051 | 0.58 |

Order of Ca/Sc in those boxes. α is the Warren–Cowley parameter of a shell, with its number of neighbours: negative where unlike neighbours are commoner than by chance. The strongest wave's share of the occupations' variance, and the correlation beyond a quarter of the box along each axis (a root mean square), are near 0 without long-range order. Both leave out the order that comes from each element's preference for kinds of site, which the next table has, so they are also 0 in a crystal that is fully ordered in that way
| T (K) | α at 3.24 Å (0.4) | α at 3.41 Å (0.6) | α at 3.55 Å (0.2) | α at 3.74 Å (1) | α at 4.17 Å (3.2) | Strongest wave | Far along a | Far along b | Far along c |
| --- | --- | --- | --- | --- | --- | --- | --- | --- | --- |
| 40000 | −0.030 | −0.021 | −0.006 | −0.009 | −0.005 | 0.014 | 0.02 | 0.02 | 0.02 |
| 16000 | −0.085 | −0.062 | −0.004 | −0.023 | −0.015 | 0.014 | 0.02 | 0.02 | 0.02 |
| 9000 | −0.140 | −0.109 | 0.031 | −0.051 | −0.027 | 0.014 | 0.02 | 0.02 | 0.02 |
| 6000 | −0.211 | −0.165 | 0.079 | −0.077 | −0.042 | 0.013 | 0.02 | 0.02 | 0.02 |
| 4000 | −0.318 | −0.236 | 0.178 | −0.097 | −0.068 | 0.012 | 0.02 | 0.02 | 0.02 |
| 3000 | −0.426 | −0.289 | 0.281 | −0.114 | −0.088 | 0.011 | 0.01 | 0.01 | 0.02 |
| 2400 | −0.545 | −0.316 | 0.384 | −0.123 | −0.104 | 0.010 | 0.01 | 0.01 | 0.01 |
| 2000 | −0.647 | −0.335 | 0.479 | −0.133 | −0.119 | 0.008 | 0.01 | 0.01 | 0.01 |
| 1904 | −0.677 | −0.338 | 0.514 | −0.135 | −0.124 | 0.008 | 0.01 | 0.01 | 0.01 |
| 1828 | −0.701 | −0.342 | 0.535 | −0.138 | −0.128 | 0.008 | 0.01 | 0.01 | 0.01 |
| 1752 | −0.729 | −0.345 | 0.563 | −0.142 | −0.130 | 0.007 | 0.01 | 0.01 | 0.01 |
| 1700 | −0.744 | −0.346 | 0.580 | −0.144 | −0.133 | 0.007 | 0.01 | 0.01 | 0.01 |
| 1599 | −0.782 | −0.352 | 0.618 | −0.148 | −0.137 | 0.006 | 0.01 | 0.01 | 0.01 |
| 1523 | −0.810 | −0.353 | 0.650 | −0.155 | −0.141 | 0.006 | 0.01 | 0.01 | 0.01 |
| 1450 | −0.835 | −0.356 | 0.676 | −0.158 | −0.145 | 0.006 | 0.01 | 0.01 | 0.01 |
| 1371 | −0.868 | −0.360 | 0.711 | −0.166 | −0.148 | 0.005 | 0.01 | 0.01 | 0.01 |
| 1295 | −0.897 | −0.363 | 0.747 | −0.173 | −0.152 | 0.005 | 0.01 | 0.01 | 0.01 |
| 1200 | −0.936 | −0.367 | 0.787 | −0.182 | −0.157 | 0.004 | 0.01 | 0.01 | 0.01 |
| 1050 | −0.984 | −0.372 | 0.857 | −0.201 | −0.163 | 0.003 | 0.00 | 0.00 | 0.00 |
| 900 | −1.020 | −0.376 | 0.906 | −0.216 | −0.166 | 0.002 | 0.00 | 0.00 | 0.00 |
| 780 | −1.046 | −0.380 | 0.936 | −0.227 | −0.169 | 0.001 | 0.00 | 0.00 | 0.00 |
| 680 | −1.060 | −0.383 | 0.964 | −0.237 | −0.170 | 0.001 | 0.00 | 0.00 | 0.00 |
| 600 | −1.068 | −0.384 | 0.974 | −0.240 | −0.171 | 0.001 | 0.00 | 0.00 | 0.00 |
| 520 | −1.073 | −0.385 | 0.982 | −0.243 | −0.171 | 0.000 | 0.00 | 0.00 | 0.00 |
| 450 | −1.076 | −0.386 | 0.987 | −0.245 | −0.172 | 0.000 | 0.00 | 0.00 | 0.00 |
| 390 | −1.078 | −0.387 | 0.990 | −0.246 | −0.172 | 0.000 | 0.00 | 0.00 | 0.00 |
| 340 | −1.080 | −0.387 | 0.991 | −0.247 | −0.172 | 0.000 | 0.00 | 0.00 | 0.00 |
| 300 | −1.080 | −0.387 | 0.993 | −0.247 | −0.172 | 0.000 | 0.00 | 0.00 | 0.00 |
| 260 | −1.081 | −0.388 | 0.993 | −0.247 | −0.172 | 0.000 | 0.00 | 0.00 | 0.00 |
| 225 | −1.082 | −0.388 | 0.993 | −0.247 | −0.172 | 0.000 | 0.00 | 0.00 | 0.00 |
| 195 | −1.082 | −0.389 | 0.993 | −0.247 | −0.172 | 0.000 | 0.00 | 0.00 | 0.00 |
| 170 | −1.082 | −0.388 | 0.993 | −0.247 | −0.172 | 0.000 | 0.00 | 0.00 | 0.00 |
| 145 | −1.083 | −0.388 | 0.994 | −0.248 | −0.172 | 0.000 | 0.00 | 0.00 | 0.00 |
| 125 | −1.083 | −0.389 | 0.994 | −0.248 | −0.172 | 0.000 | 0.00 | 0.00 | 0.00 |
| 105 | −1.083 | −0.389 | 0.994 | −0.247 | −0.172 | 0.000 | 0.00 | 0.00 | 0.00 |
| 90 | −1.083 | −0.389 | 0.995 | −0.248 | −0.172 | 0.000 | 0.00 | 0.00 | 0.00 |
| 75 | −1.083 | −0.389 | 0.996 | −0.248 | −0.172 | 0.000 | 0.00 | 0.00 | 0.00 |
| 62 | −1.083 | −0.389 | 0.996 | −0.249 | −0.172 | 0.000 | 0.00 | 0.00 | 0.00 |
| 50 | −1.083 | −0.389 | 0.997 | −0.249 | −0.172 | 0.000 | 0.00 | 0.00 | 0.00 |
| 40 | −1.083 | −0.389 | 0.998 | −0.249 | −0.172 | 0.000 | 0.00 | 0.00 | 0.00 |

The three sizes side by side, as 6×2×2 / 6×6×2 / 12×6×4 cells, with about 2667 / 444 / 42 kept sweeps at each temperature. A larger box whose energy stays above a smaller one's may have fallen out of equilibrium, and its entropy is then too high
| T (K) | Energy (meV/atom) | Heat capacity (k per shared site) | Strongest wave of Ca/Sc |
| --- | --- | --- | --- |
| 40000 | 34.23 / 34.41 / 34.49 | 0.00 / 0.00 / 0.00 | 0.12 / 0.05 / 0.01 |
| 16000 | 31.20 / 31.26 / 31.32 | 0.02 / 0.02 / 0.02 | 0.12 / 0.05 / 0.01 |
| 9000 | 27.26 / 27.40 / 27.37 | 0.06 / 0.06 / 0.05 | 0.12 / 0.05 / 0.01 |
| 6000 | 23.12 / 23.20 / 23.27 | 0.11 / 0.11 / 0.10 | 0.11 / 0.05 / 0.01 |
| 4000 | 17.70 / 17.80 / 17.82 | 0.21 / 0.21 / 0.22 | 0.10 / 0.04 / 0.01 |
| 3000 | 13.50 / 13.60 / 13.61 | 0.28 / 0.30 / 0.26 | 0.09 / 0.04 / 0.01 |
| 2400 | 10.33 / 10.39 / 10.42 | 0.33 / 0.33 / 0.31 | 0.08 / 0.03 / 0.01 |
| 2000 | 7.92 / 8.04 / 8.06 | 0.36 / 0.36 / 0.38 | 0.07 / 0.03 / 0.01 |
| 1904 | 7.36 / 7.43 / 7.43 | 0.35 / 0.36 / 0.32 | 0.06 / 0.03 / 0.01 |
| 1828 | 6.88 / 6.96 / 6.98 | 0.37 / 0.37 / 0.36 | 0.06 / 0.03 / 0.01 |
| 1752 | 6.40 / 6.46 / 6.45 | 0.37 / 0.37 / 0.35 | 0.06 / 0.02 / 0.01 |
| 1700 | 6.02 / 6.13 / 6.16 | 0.38 / 0.38 / 0.33 | 0.05 / 0.02 / 0.01 |
| 1599 | 5.36 / 5.44 / 5.49 | 0.37 / 0.39 / 0.39 | 0.05 / 0.02 / 0.01 |
| 1523 | 4.89 / 4.95 / 4.97 | 0.38 / 0.37 / 0.32 | 0.05 / 0.02 / 0.01 |
| 1450 | 4.43 / 4.47 / 4.51 | 0.39 / 0.37 / 0.37 | 0.04 / 0.02 / 0.01 |
| 1371 | 3.84 / 3.96 / 3.99 | 0.37 / 0.36 / 0.32 | 0.04 / 0.02 / 0.01 |
| 1295 | 3.39 / 3.48 / 3.49 | 0.36 / 0.38 / 0.36 | 0.03 / 0.01 / 0.00 |
| 1200 | 2.79 / 2.91 / 2.90 | 0.35 / 0.36 / 0.27 | 0.03 / 0.01 / 0.00 |
| 1050 | 1.94 / 2.07 / 2.08 | 0.30 / 0.26 / 0.20 | 0.02 / 0.01 / 0.00 |
| 900 | 1.31 / 1.35 / 1.51 | 0.23 / 0.20 / 0.15 | 0.01 / 0.00 / 0.00 |
| 780 | 0.92 / 0.96 / 1.13 | 0.16 / 0.16 / 0.09 | 0.00 / 0.00 / 0.00 |
| 680 | 0.66 / 0.75 / 0.89 | 0.06 / 0.07 / 0.05 | 0.00 / 0.00 / 0.00 |
| 600 | 0.61 / 0.59 / 0.78 | 0.05 / 0.02 / 0.02 | 0.00 / 0.00 / 0.00 |
| 520 | 0.56 / 0.59 / 0.71 | 0.01 / 0.02 / 0.02 | 0.00 / 0.00 / 0.00 |
| 450 | 0.56 / 0.55 / 0.65 | 0.01 / 0.00 / 0.01 | 0.00 / 0.00 / 0.00 |
| 390 | 0.55 / 0.55 / 0.63 | 0.00 / 0.00 / 0.01 | 0.00 / 0.00 / 0.00 |
| 340 | 0.55 / 0.55 / 0.61 | 0.00 / 0.00 / 0.01 | 0.00 / 0.00 / 0.00 |
| 300 | 0.55 / 0.55 / 0.60 | 0.00 / 0.00 / 0.00 | 0.00 / 0.00 / 0.00 |
| 260 | 0.55 / 0.55 / 0.60 | 0.00 / 0.00 / 0.00 | 0.00 / 0.00 / 0.00 |
| 225 | 0.55 / 0.55 / 0.59 | 0.00 / 0.00 / 0.00 | 0.00 / 0.00 / 0.00 |
| 195 | 0.55 / 0.55 / 0.58 | 0.00 / 0.00 / 0.00 | 0.00 / 0.00 / 0.00 |
| 170 | 0.55 / 0.55 / 0.58 | 0.00 / 0.00 / 0.00 | 0.00 / 0.00 / 0.00 |
| 145 | 0.55 / 0.55 / 0.57 | 0.00 / 0.00 / 0.01 | 0.00 / 0.00 / 0.00 |
| 125 | 0.55 / 0.55 / 0.57 | 0.00 / 0.00 / 0.01 | 0.00 / 0.00 / 0.00 |
| 105 | 0.55 / 0.55 / 0.57 | 0.00 / 0.00 / 0.00 | 0.00 / 0.00 / 0.00 |
| 90 | 0.55 / 0.55 / 0.57 | 0.00 / 0.00 / 0.01 | 0.00 / 0.00 / 0.00 |
| 75 | 0.55 / 0.55 / 0.57 | 0.00 / 0.00 / 0.01 | 0.00 / 0.00 / 0.00 |
| 62 | 0.55 / 0.55 / 0.56 | 0.00 / 0.00 / 0.01 | 0.00 / 0.00 / 0.00 |
| 50 | 0.55 / 0.55 / 0.56 | 0.00 / 0.00 / 0.00 | 0.00 / 0.00 / 0.00 |
| 40 | 0.55 / 0.55 / 0.56 | 0.00 / 0.00 / 0.06 | 0.00 / 0.00 / 0.00 |
